# The study of self-trapping for S39: TaVCu18As3PO24

Its other runs
| Program | Run | Functional | Cutoff or basis | Atoms | k-mesh | Energy (eV) | Levels round the gap (eV) |
| --- | --- | --- | --- | --- | --- | --- | --- |
| VASP | supercell | pbesol | 300 eV | 96 | one point | −581.39941 | 5.376 5.428 6.056 6.128 |
| VASP | supercell | r2scan+rvv10 | 420 eV | 96 | one point | −991.55433 | 5.109 5.156 6.074 6.119 |
| VASP | supercell distorted for a carrier | pbesol | 300 eV | 96 | one point | −581.34219 | 5.399 5.500 6.053 6.125 |
| VASP | supercell distorted for a carrier | pbesol | 300 eV | 96 | one point | −581.31379 | 5.399 5.522 6.058 6.130 |
| VASP | supercell distorted for a carrier | pbesol | 300 eV | 96 | one point | −581.34767 | 5.404 5.476 6.057 6.129 |
| VASP | supercell distorted for a carrier | pbesol | 300 eV | 96 | one point | −581.33185 | 5.400 5.468 6.056 6.124 |
| VASP | supercell distorted for a carrier | pbesol | 300 eV | 96 | one point | −580.68085 | 5.388 5.484 6.051 6.119 |
| VASP | supercell distorted for a carrier | pbesol | 300 eV | 96 | one point | −581.30811 | 5.398 5.539 6.059 6.130 |
| VASP | supercell distorted for a carrier | pbesol | 300 eV | 96 | one point | −580.91994 | 5.394 5.485 6.038 6.118 |
| VASP | supercell distorted for a carrier | r2scan+rvv10 | 420 eV | 96 | one point | −991.49217 | 5.126 5.265 6.076 6.132 |
| VASP | supercell distorted for a carrier | r2scan+rvv10 | 420 eV | 96 | one point | −991.48839 | 5.133 5.238 6.071 6.126 |
| VASP | supercell | pbesol | 300 eV | 96 | one point | −581.39885 | 5.380 5.430 6.058 6.131 |
| VASP | supercell | pbesol | 300 eV | 96 | one point | −581.39567 | 5.377 5.435 6.055 6.127 |
